# The defects' optical transitions: CrGaS3O12, polymorph F1

The nominal charges in CrGaS3O12 are Cr +3, Ga +3, S +6 and O -2.

Light moves an electron faster than the atoms can follow. So a defect absorbs at its level's distance from a band plus the energy by which its new charge then relaxes, and emits at that distance less the relaxation of its old one. Each of those relaxation energies needs one charge calculated with the atoms where the other charge had left them.

The supercell of 102 atoms, the settings of VASP's r²SCAN+rVV10+U, the formation energy and the crystal's chemical potentials are those of the native point defects. There the perfect cell's energy was −879.4062 eV, and the band edges gave E_v = 1.018 eV and a gap of 4.25 eV.

In such a cell the atoms screen the old charge q′, and only the electrons screen the new one, q. A unit charge's images cost 0.6713 eV with the electronic permittivity (as DFT gave it for the dielectric response, with principal values of 2.74, 2.77 and 2.77) and 0.2951 eV with the static one, so the relaxed atoms hold a charge p = −q′(1 − 0.2951/0.6713). After Gake, Kumagai, Freysoldt and Oba, the correction is then the old charge's own, less 0.6713(q′ + p)², plus 0.6713(q + p)², less (q + p)C + (q − q′)C′. C is the constant by which the sudden change of potential at the far atoms differs from a point charge's, and C′ is the old charge's such constant, from its table. That point charge is put on the atom with the largest share of the orbital, if that is over a quarter, and otherwise on the defect. A transition's error bar has those two constants' scatter and the two states' change with k. Levels in the gap were taken with common defects first. The list needn't be complete, and some of its defects may be rare.

## The Cr-on-Ga antisite (0/−1)

Among the native defects, the two relaxed states gave these values.

| State | E_defect − E_perfect (eV) | Far atoms' constant (V) | E_corr (eV) | E_f against the pure elements, at E_F = 0 (eV) |
|---|---|---|---|---|
| Cr-on-Ga antisite at 0 | −3.619 | 0.000 | 0.000 | −2.65 |
| Cr-on-Ga antisite at −1 | 1.238 | −0.077 | 0.218 | 1.41 |

At charge 0, with the atoms of charge −1, VASP ended with these iterations and levels, in eV.

```
       N       E                     dE             d eps       ncg     rms          rms(c)
...
DAV:  14    -0.882071834757E+03   -0.41544E-01   -0.72877E-02  2504   0.860E-01    0.113E+00
DAV:  15    -0.882077493737E+03   -0.56590E-02   -0.26285E-02  2696   0.430E-01    0.833E-01
DAV:  16    -0.882078449282E+03   -0.95554E-03   -0.27730E-03  2008   0.187E-01    0.369E-01
DAV:  17    -0.882077986189E+03    0.46309E-03   -0.76005E-03  2280   0.215E-01    0.450E-01
DAV:  18    -0.882078340040E+03   -0.35385E-03   -0.63364E-04   992   0.108E-01    0.844E-02
DAV:  19    -0.882078360924E+03   -0.20884E-04   -0.18732E-04   856   0.842E-02
   1 F= -.88207836E+03 E0= -.88207836E+03  d E =-.439437E-37  mag=     3.0000

  free  energy   TOTEN  =      -882.07836092 eV
  energy  without entropy=     -882.07836092  energy(sigma->0) =     -882.07836092

 spin component 1
 k-point     1 :       0.2300   -0.2300    0.2920
  band No.  band energies     occupation
    348       1.0131      1.00000
    349       1.0405      1.00000
    350       1.0657      1.00000
    351       1.0988      1.00000
    352       1.1280      1.00000
    353       1.1844      1.00000
    354       3.2986      0.00000
    355       3.6658      0.00000
    356       5.4265      0.00000
    357       5.4493      0.00000
    358       5.4990      0.00000
    359       5.5221      0.00000
 spin component 2
 k-point     1 :       0.2300   -0.2300    0.2920
  band No.  band energies     occupation
    345       0.9846      1.00000
    346       1.0074      1.00000
    347       1.0310      1.00000
    348       1.0464      1.00000
    349       1.1155      1.00000
    350       1.1614      1.00000
    351       4.9134      0.00000
    352       5.0045      0.00000
    353       5.0416      0.00000
    354       5.0854      0.00000
    355       5.2249      0.00000
    356       5.3193      0.00000
```

This single point took 6 min of wall time on 16 CPU cores. Its potentials at the atoms were these, and are compared with those of the old charge's relaxed cell. Its atoms are O 1 to 72, S 73 to 90, Cr 91 to 97 and Ga 98 to 102.

```
       1 -76.8993       2 -76.8970       3 -76.6220       4 -76.8189       5 -76.6050
       6 -76.8905       7 -76.7102       8 -76.5207       9 -76.6256      10 -76.6625
      11 -76.6146      12 -76.7033      13 -76.6070      14 -76.6162      15 -77.3594
      16 -76.7828      17 -76.5963      18 -76.6361      19 -76.6722      20 -76.6848
      21 -77.2057      22 -76.7762      23 -76.6558      24 -76.5994      25 -76.7052
      26 -76.7815      27 -76.8902      28 -76.6368      29 -76.7632      30 -76.6609
      31 -76.8510      32 -76.6906      33 -76.7312      34 -76.9337      35 -76.7765
      36 -76.8333      37 -77.2021      38 -77.2829      39 -76.6011      40 -76.6994
      41 -76.6990      42 -76.7900      43 -76.9912      44 -77.3258      45 -76.6004
      46 -76.6279      47 -76.7917      48 -76.6967      49 -76.7389      50 -76.6627
      51 -76.7935      52 -76.7107      53 -76.7496      54 -76.5699      55 -76.4667
      56 -76.7454      57 -76.5875      58 -76.5493      59 -76.6913      60 -76.6463
      61 -76.6058      62 -76.5789      63 -76.5589      64 -76.6752      65 -76.8930
      66 -76.7077      67 -76.6812      68 -76.6062      69 -76.6894      70 -76.6038
      71 -76.4952      72 -76.5998      73 -96.7099      74 -96.4760      75 -96.5231
      76 -96.8151      77 -96.4597      78 -96.7836      79 -96.4444      80 -96.6229
      81 -96.8149      82 -96.5345      83 -96.7303      84 -96.4826      85 -96.5160
      86 -96.4876      87 -96.3773      88 -96.4609      89 -96.5706      90 -96.5368
      91-159.2487      92-159.2580      93-159.2667      94-159.2101      95-160.8316
      96-159.1916      97-159.4038      98 -71.9625      99 -72.1008     100 -72.1388
     101 -71.9551     102 -72.1133
```

Here p = 0.560, and C = 0.063 V with a scatter of 0.074 V, so the correction is 0.218 − 0.6713 × (−0.440)² + 0.6713 × (0.560)² − (0.560)(0.063) − (+1)(−0.077) = +0.341 eV. Charge 0 then relaxes by (−882.0784 + (0.341)) − (−883.0251 + (0.000)) = 1.29 eV.

At charge −1, with the atoms of charge 0, VASP ended with these iterations and levels, in eV.

```
       N       E                     dE             d eps       ncg     rms          rms(c)
...
DAV:  20    -0.877752084278E+03   -0.15369E-02   -0.66492E-03  2120   0.211E-01    0.488E-01
DAV:  21    -0.877752797383E+03   -0.71311E-03   -0.29327E-03  1032   0.144E-01    0.460E-01
DAV:  22    -0.877753128739E+03   -0.33136E-03   -0.18390E-03   984   0.108E-01    0.304E-01
DAV:  23    -0.877753578415E+03   -0.44968E-03   -0.36982E-03  1424   0.148E-01    0.209E-01
DAV:  24    -0.877753985953E+03   -0.40754E-03   -0.38881E-03  1408   0.134E-01    0.326E-01
DAV:  25    -0.877754133692E+03   -0.14774E-03   -0.12097E-03   944   0.909E-02
   1 F= -.87775413E+03 E0= -.87775369E+03  d E =-.885908E-03  mag=     4.0000

  free  energy   TOTEN  =      -877.75413369 eV
  energy  without entropy=     -877.75324778  energy(sigma->0) =     -877.75369074

 spin component 1
 k-point     1 :       0.2300   -0.2300    0.2920
  band No.  band energies     occupation
    349       1.5227      1.00000
    350       1.5475      1.00000
    351       1.7638      1.00000
    352       1.8044      1.00000
    353       2.0309      1.00000
    354       5.3593      0.98796
    355       5.4231      0.01204
    356       5.4725      0.00000
    357       5.6901      0.00000
    358       5.8069      0.00000
    359       5.9301      0.00000
    360       5.9749      0.00000
 spin component 2
 k-point     1 :       0.2300   -0.2300    0.2920
  band No.  band energies     occupation
    345       0.9232      1.00000
    346       0.9824      1.00000
    347       1.0157      1.00000
    348       1.0553      1.00000
    349       1.0852      1.00000
    350       1.1522      1.00000
    351       5.2839      0.00000
    352       5.3031      0.00000
    353       5.3126      0.00000
    354       5.3426      0.00000
    355       5.4560      0.00000
    356       5.4765      0.00000
```

This single point took 10 min of wall time on 16 CPU cores. Its potentials at the atoms were these, and are compared with those of the old charge's relaxed cell. Its atoms are O 1 to 72, S 73 to 90, Cr 91 to 97 and Ga 98 to 102.

```
       1 -76.7451       2 -76.7397       3 -76.9422       4 -76.6499       5 -76.8434
       6 -76.6116       7 -76.8121       8 -76.8697       9 -76.8374      10 -76.8835
      11 -76.8758      12 -76.8074      13 -76.8326      14 -76.8146      15 -76.3176
      16 -76.5222      17 -76.5948      18 -76.6659      19 -76.9447      20 -76.9281
      21 -76.3494      22 -76.4344      23 -76.6267      24 -76.6565      25 -76.8845
      26 -76.8892      27 -76.7070      28 -76.7552      29 -76.6466      30 -76.7967
      31 -76.7020      32 -76.7661      33 -76.6145      34 -76.6763      35 -76.5852
      36 -76.6358      37 -76.2397      38 -76.2478      39 -76.8390      40 -76.6523
      41 -76.6425      42 -76.4791      43 -76.3249      44 -76.5230      45 -76.9717
      46 -76.7090      47 -76.5711      48 -76.4202      49 -76.8932      50 -76.9583
      51 -76.9013      52 -76.7050      53 -76.7243      54 -76.8494      55 -76.8455
      56 -76.6347      57 -76.8294      58 -76.9002      59 -76.8567      60 -76.8909
      61 -76.8225      62 -76.7896      63 -76.8641      64 -76.7377      65 -76.5109
      66 -76.7265      67 -76.9376      68 -76.9698      69 -76.9184      70 -76.6044
      71 -76.6770      72 -76.6934      73 -96.3298      74 -96.6733      75 -96.6590
      76 -96.3932      77 -96.6754      78 -96.3601      79 -96.7151      80 -96.2883
      81 -96.4680      82 -96.6471      83 -96.3428      84 -96.6081      85 -96.6256
      86 -96.6802      87 -96.6996      88 -96.7085      89 -96.6520      90 -96.6254
      91-158.3036      92-159.4164      93-158.4718      94-159.3983      95-157.6287
      96-158.2231      97-159.2571      98 -72.2617      99 -72.1989     100 -72.1638
     101 -72.2782     102 -72.2090
```

Here p = 0.000, and C = −0.216 V with a scatter of 0.223 V, so the correction is 0.000 − 0.6713 × (0.000)² + 0.6713 × (−1.000)² − (−1.000)(−0.216) − (−1)(0.000) = +0.455 eV. Charge −1 then relaxes by (−877.7537 + (0.455)) − (−878.1686 + (0.218)) = 0.65 eV. At these atoms the electron is spread widely enough to count as a band's, so the defect's own relaxation energy may be larger than this.

The level is the difference of the two formation energies, 1.41 − (−2.65) = 4.06 eV above the valence band. A carrier spread out at the other charge's atoms, so the marked energies may be only bounds, with no band shape.

| The carrier comes from or goes to the | Zero-phonon line (eV) | Absorption (eV) | Emission (eV) | Width at 300 K (eV) |
|---|---|---|---|---|
| conduction band | 4.25 − 4.06 = 0.20 | 0.20 + 1.29 = 1.48 ± 0.09 | 0.20 − 0.65 = −0.46 ± 0.23 or less (so no light) |  |
| valence band | 4.06 | 4.06 + 0.65 = 4.71 ± 0.23 or more | 4.06 − 1.29 = 2.77 ± 0.09 |  |

## The O vacancy (+1/0)

Among the native defects, the two relaxed states gave these values.

| State | E_defect − E_perfect (eV) | Far atoms' constant (V) | E_corr (eV) | E_f against the pure elements, at E_F = 0 (eV) |
|---|---|---|---|---|
| O vacancy at +1 | 6.832 | 0.100 | 0.195 | 2.37 |
| O vacancy at 0 | 8.760 | 0.000 | 0.000 | 3.08 |

At charge +1, with the atoms of charge 0, VASP ended with these iterations and levels, in eV.

```
       N       E                     dE             d eps       ncg     rms          rms(c)
DAV:   1    -0.871822569544E+03   -0.87182E+03   -0.62050E-02  1576   0.370E-01    0.196E+00
DAV:   2    -0.871821347487E+03    0.12221E-02   -0.36430E-03   992   0.191E-01    0.170E+00
DAV:   3    -0.871820887280E+03    0.46021E-03   -0.10055E-03   816   0.117E-01
   1 F= -.87182089E+03 E0= -.87181616E+03  d E =-.944884E-02  mag=     1.0000

  free  energy   TOTEN  =      -871.82088728 eV
  energy  without entropy=     -871.81143844  energy(sigma->0) =     -871.81616286

 spin component 1
 k-point     1 :       0.2300   -0.2300    0.2920
  band No.  band energies     occupation
    343       0.8423      1.00000
    344       0.8800      1.00000
    345       0.9138      1.00000
    346       0.9311      1.00000
    347       0.9406      1.00000
    348       1.0391      1.00000
    349       5.1580      0.00000
    350       5.1825      0.00000
    351       5.1950      0.00000
    352       5.2507      0.00000
    353       5.3736      0.00000
    354       5.4082      0.00000
 spin component 2
 k-point     1 :       0.2300   -0.2300    0.2920
  band No.  band energies     occupation
    342       0.7908      1.00000
    343       0.8068      1.00000
    344       0.8343      1.00000
    345       0.8528      1.00000
    346       0.9237      1.00000
    347       0.9858      0.72434
    348       1.0027      0.27566
    349       4.8486      0.00000
    350       5.0054      0.00000
    351       5.0326      0.00000
    352       5.0537      0.00000
    353       5.0823      0.00000
```

This single point took 59 min of wall time on 16 CPU cores. Its potentials at the atoms were these, and are compared with those of the old charge's relaxed cell. Its atoms are O 1 to 71, S 72 to 89, Cr 90 to 95 and Ga 96 to 101.

```
       1 -76.9601       2 -76.7610       3 -76.7618       4 -76.9321       5 -76.8357
       6 -76.6828       7 -76.6785       8 -76.6904       9 -76.7640      10 -76.8470
      11 -76.8702      12 -76.9020      13 -76.7067      14 -76.7732      15 -76.6839
      16 -76.6993      17 -76.7635      18 -76.7483      19 -76.8243      20 -76.7553
      21 -76.9145      22 -76.7264      23 -76.7120      24 -76.8547      25 -76.8237
      26 -77.3371      27 -77.1865      28 -76.8272      29 -76.9142      30 -76.9721
      31 -77.0911      32 -76.7436      33 -77.3169      34 -76.8352      35 -76.9779
      36 -76.8222      37 -76.9438      38 -76.9232      39 -76.9988      40 -76.8967
      41 -76.9302      42 -76.8405      43 -77.2929      44 -76.7867      45 -76.7823
      46 -77.1574      47 -76.7083      48 -77.1385      49 -76.7893      50 -76.8578
      51 -76.9858      52 -76.9672      53 -76.7885      54 -76.7010      55 -76.7905
      56 -77.1457      57 -76.8684      58 -77.0103      59 -76.8465      60 -76.7916
      61 -76.7279      62 -76.6643      63 -76.8431      64 -76.9231      65 -76.8821
      66 -76.9752      67 -76.8251      68 -76.9131      69 -76.7988      70 -76.6881
      71 -76.9404      72 -96.6853      73 -96.6579      74 -96.5763      75 -96.5392
      76 -96.5856      77 -96.7540      78 -96.6061      79 -96.5925      80 -95.8724
      81 -96.8948      82 -96.7763      83 -96.6119      84 -96.7680      85 -96.8535
      86 -96.5977      87 -96.6006      88 -96.7066      89 -96.7622      90-159.4940
      91-159.7588      92-159.5127      93-159.7336      94-159.3288      95-159.8626
      96 -72.1056      97 -72.0310      98 -72.2280      99 -72.7941     100 -72.1389
     101 -72.0926
```

Here p = 0.000, and C = 0.171 V with a scatter of 0.103 V, so the correction is 0.000 − 0.6713 × (0.000)² + 0.6713 × (1.000)² − (1.000)(0.171) − (+1)(0.000) = +0.500 eV. Charge +1 then relaxes by (−871.8162 + (0.500)) − (−872.5745 + (0.195)) = 1.06 eV. At these atoms the hole is spread widely enough to count as a band's, so the defect's own relaxation energy may be larger than this.

At charge 0, with the atoms of charge +1, VASP ended with these iterations and levels, in eV.

```
       N       E                     dE             d eps       ncg     rms          rms(c)
...
DAV:  12    -0.869159955479E+03   -0.13248E-01   -0.88247E-01  2520   0.235E+00    0.544E+00
DAV:  13    -0.869292820831E+03   -0.13287E+00   -0.14690E-01  2720   0.131E+00    0.250E+00
DAV:  14    -0.869339592021E+03   -0.46771E-01   -0.56651E-02  2416   0.670E-01    0.153E+00
DAV:  15    -0.869344561485E+03   -0.49695E-02   -0.27645E-02  2632   0.528E-01    0.506E-01
DAV:  16    -0.869345355717E+03   -0.79423E-03   -0.11911E-02  2352   0.261E-01    0.395E-01
DAV:  17    -0.869345508576E+03   -0.15286E-03   -0.11308E-03  1176   0.144E-01
   1 F= -.86934551E+03 E0= -.86934551E+03  d E =-.176808E-28  mag=    -0.0000

  free  energy   TOTEN  =      -869.34550858 eV
  energy  without entropy=     -869.34550858  energy(sigma->0) =     -869.34550858

 spin component 1
 k-point     1 :       0.2300   -0.2300    0.2920
  band No.  band energies     occupation
    343       0.8908      1.00000
    344       0.9081      1.00000
    345       1.0104      1.00000
    346       1.0604      1.00000
    347       1.5032      1.00000
    348       3.8415      1.00000
    349       5.0054      0.00000
    350       5.0777      0.00000
    351       5.1121      0.00000
    352       5.1766      0.00000
    353       5.5483      0.00000
    354       5.5875      0.00000
 spin component 2
 k-point     1 :       0.2300   -0.2300    0.2920
  band No.  band energies     occupation
    343       0.8735      1.00000
    344       1.0947      1.00000
    345       1.2611      1.00000
    346       1.3951      1.00000
    347       1.6125      1.00000
    348       3.8069      1.00000
    349       5.0325      0.00000
    350       5.1328      0.00000
    351       5.1530      0.00000
    352       5.1965      0.00000
    353       5.8808      0.00000
    354       5.9074      0.00000
```

This single point took 5 min of wall time on 16 CPU cores. Its potentials at the atoms were these, and are compared with those of the old charge's relaxed cell. Its atoms are O 1 to 71, S 72 to 89, Cr 90 to 95 and Ga 96 to 101.

```
       1 -76.8132       2 -76.9762       3 -77.0976       4 -76.7968       5 -76.9838
       6 -76.7082       7 -76.9787       8 -76.9003       9 -76.8422      10 -77.0891
      11 -77.0155      12 -77.0451      13 -77.0010      14 -77.1384      15 -76.8573
      16 -76.8688      17 -76.9906      18 -77.0285      19 -77.0761      20 -77.1192
      21 -76.6323      22 -76.7837      23 -76.9735      24 -76.7124      25 -77.0569
      26 -76.9835      27 -76.9427      28 -76.9516      29 -77.0058      30 -76.9220
      31 -76.9401      32 -76.8417      33 -75.7496      34 -76.5886      35 -76.4682
      36 -76.7870      37 -76.5521      38 -76.9844      39 -77.0364      40 -77.1867
      41 -76.9927      42 -76.6372      43 -75.5570      44 -76.9401      45 -76.7291
      46 -75.6117      47 -76.7578      48 -77.3293      49 -77.0945      50 -76.8285
      51 -76.9307      52 -76.5197      53 -77.0082      54 -77.0046      55 -76.7083
      56 -76.9488      57 -76.9904      58 -77.0136      59 -76.9581      60 -76.7613
      61 -76.9942      62 -77.0285      63 -76.9735      64 -76.6054      65 -76.6232
      66 -77.0130      67 -77.0790      68 -77.1293      69 -76.9910      70 -77.0080
      71 -77.0051      72 -96.5090      73 -96.7518      74 -96.8832      75 -96.6895
      76 -96.8697      77 -96.5338      78 -96.7226      79 -96.5488      80 -93.4618
      81 -96.8300      82 -96.7619      83 -96.8503      84 -96.8768      85 -96.8513
      86 -96.8665      87 -96.8650      88 -96.5397      89 -96.9481      90-159.6547
      91-159.5452      92-159.1248      93-159.6227      94-159.5689      95-158.5556
      96 -72.4592      97 -72.3017      98 -71.8088      99 -72.4579     100 -72.3145
     101 -72.2402
```

Here p = −0.560, and C = −0.054 V with a scatter of 0.060 V, so the correction is 0.195 − 0.6713 × (0.440)² + 0.6713 × (−0.560)² − (−0.560)(−0.054) − (−1)(0.100) = +0.346 eV. Charge 0 then relaxes by (−869.3455 + (0.346)) − (−870.6467 + (0.000)) = 1.65 eV.

The level is the difference of the two formation energies, 3.08 − (2.37) = 0.71 eV above the valence band. A carrier spread out at the other charge's atoms, so the marked energies may be only bounds, with no band shape.

| The carrier comes from or goes to the | Zero-phonon line (eV) | Absorption (eV) | Emission (eV) | Width at 300 K (eV) |
|---|---|---|---|---|
| conduction band | 4.25 − 0.71 = 3.54 | 3.54 + 1.06 = 4.60 ± 0.11 or more | 3.54 − 1.65 = 1.89 ± 0.10 |  |
| valence band | 0.71 | 0.71 + 1.65 = 2.36 ± 0.10 | 0.71 − 1.06 = −0.35 ± 0.11 or less (so no light) |  |

## The Cr vacancy (0/−1)

Among the native defects, the two relaxed states gave these values.

| State | E_defect − E_perfect (eV) | Far atoms' constant (V) | E_corr (eV) | E_f against the pure elements, at E_F = 0 (eV) |
|---|---|---|---|---|
| Cr vacancy at 0 | 25.786 | 0.000 | 0.000 | 13.78 |
| Cr vacancy at −1 | 26.856 | 0.250 | 0.545 | 14.38 |

At charge 0, with the atoms of charge −1, VASP ended with these iterations and levels, in eV.

```
       N       E                     dE             d eps       ncg     rms          rms(c)
DAV:   1    -0.853551555840E+03   -0.85355E+03   -0.27666E-02  1512   0.356E-01    0.932E-01
DAV:   2    -0.853551468972E+03    0.86869E-04   -0.24032E-03   816   0.175E-01    0.915E-01
DAV:   3    -0.853551148408E+03    0.32056E-03   -0.66892E-04   784   0.127E-01
   1 F= -.85355115E+03 E0= -.85354589E+03  d E =-.105246E-01  mag=     0.0000

  free  energy   TOTEN  =      -853.55114841 eV
  energy  without entropy=     -853.54062382  energy(sigma->0) =     -853.54588611

 spin component 1
 k-point     1 :       0.2300   -0.2300    0.2920
  band No.  band energies     occupation
    339       0.5944      1.00000
    340       0.6082      1.00000
    341       0.6368      1.00000
    342       0.6540      1.00000
    343       0.7276      1.00000
    344       0.7562      1.00000
    345       5.0529      0.00000
    346       5.0697      0.00000
    347       5.0840      0.00000
    348       5.1035      0.00000
    349       5.2722      0.00000
    350       5.4750      0.00000
 spin component 2
 k-point     1 :       0.2300   -0.2300    0.2920
  band No.  band energies     occupation
    339       0.6810      1.00000
    340       0.6981      1.00000
    341       0.7216      1.00000
    342       0.7547      1.00000
    343       0.8612      0.99519
    344       0.8918      0.66550
    345       0.9037      0.33931
    346       1.0709      0.00000
    347       1.1132      0.00000
    348       4.5870      0.00000
    349       4.7047      0.00000
    350       4.7243      0.00000
```

This single point took 54 min of wall time on 16 CPU cores. Its potentials at the atoms were these, and are compared with those of the old charge's relaxed cell. Its atoms are O 1 to 72, S 73 to 90, Cr 91 to 95 and Ga 96 to 101.

```
       1 -77.2578       2 -77.0001       3 -77.1033       4 -77.3598       5 -77.0818
       6 -77.0294       7 -76.9976       8 -76.8202       9 -76.8752      10 -77.1702
      11 -77.2978      12 -77.1960      13 -77.0678      14 -76.9878      15 -77.0506
      16 -77.0748      17 -77.1206      18 -77.0654      19 -77.1585      20 -77.0981
      21 -77.1115      22 -76.9293      23 -76.9363      24 -76.0941      25 -77.1230
      26 -77.1714      27 -77.1217      28 -77.1661      29 -77.1925      30 -77.1410
      31 -76.8452      32 -77.0519      33 -76.9820      34 -77.2027      35 -77.1165
      36 -77.1034      37 -77.0686      38 -77.5526      39 -77.0971      40 -77.1007
      41 -77.0293      42 -77.0816      43 -77.0930      44 -77.2771      45 -77.2115
      46 -76.1670      47 -76.1696      48 -77.0335      49 -77.0280      50 -77.1264
      51 -77.1153      52 -77.0375      53 -77.3188      54 -77.4274      55 -76.9952
      56 -76.9679      57 -77.0401      58 -77.1489      59 -77.2007      60 -77.2425
      61 -77.5332      62 -77.1012      63 -77.3521      64 -76.7563      65 -76.9313
      66 -76.9456      67 -77.2157      68 -77.1469      69 -77.1425      70 -77.0787
      71 -77.0298      72 -77.0360      73 -96.8678      74 -96.4562      75 -96.8821
      76 -96.8814      77 -96.9204      78 -96.8691      79 -96.4716      80 -96.8924
      81 -96.4848      82 -96.9688      83 -96.9549      84 -96.9677      85 -96.9469
      86 -96.9576      87 -96.9116      88 -96.7690      89 -96.8299      90 -96.8649
      91-159.6331      92-160.1580      93-160.3982      94-159.6319      95-160.0255
      96 -72.4007      97 -72.3866      98 -72.4227      99 -72.4151     100 -72.4720
     101 -72.3860
```

Here p = 0.560, and C = 0.207 V with a scatter of 0.149 V, so the correction is 0.545 − 0.6713 × (−0.440)² + 0.6713 × (0.560)² − (0.560)(0.207) − (+1)(0.250) = +0.260 eV. Charge 0 then relaxes by (−853.5459 + (0.260)) − (−853.6199 + (0.000)) = 0.33 eV. At these atoms the hole is spread widely enough to count as a band's, so the defect's own relaxation energy may be larger than this.

At charge −1, with the atoms of charge 0, VASP ended with these iterations and levels, in eV.

```
       N       E                     dE             d eps       ncg     rms          rms(c)
...
DAV:  19    -0.852343954065E+03   -0.94722E-02   -0.33702E-02  2344   0.676E-01    0.950E-01
DAV:  20    -0.852348837900E+03   -0.48838E-02   -0.11320E-02  2136   0.339E-01    0.714E-01
DAV:  21    -0.852351486174E+03   -0.26483E-02   -0.68351E-03  2128   0.250E-01    0.505E-01
DAV:  22    -0.852352603700E+03   -0.11175E-02   -0.22015E-03  1736   0.207E-01    0.277E-01
DAV:  23    -0.852353117353E+03   -0.51365E-03   -0.18247E-03  1600   0.152E-01    0.214E-01
DAV:  24    -0.852353157878E+03   -0.40525E-04   -0.41433E-04   824   0.895E-02
   1 F= -.85235316E+03 E0= -.85235316E+03  d E =-.134012E-05  mag=    -1.0006

  free  energy   TOTEN  =      -852.35315788 eV
  energy  without entropy=     -852.35315654  energy(sigma->0) =     -852.35315721

 spin component 1
 k-point     1 :       0.2300   -0.2300    0.2920
  band No.  band energies     occupation
    339       0.8234      1.00000
    340       0.8417      1.00000
    341       0.8660      1.00000
    342       0.8856      1.00000
    343       0.9251      1.00000
    344       0.9813      1.00000
    345       4.7844      0.00000
    346       4.7931      0.00000
    347       4.8104      0.00000
    348       4.8217      0.00000
    349       5.2954      0.00000
    350       5.3899      0.00000
 spin component 2
 k-point     1 :       0.2300   -0.2300    0.2920
  band No.  band energies     occupation
    340       0.9721      1.00000
    341       0.9903      1.00000
    342       1.0424      1.00000
    343       1.0904      1.00000
    344       1.1710      1.00000
    345       1.3181      0.99999
    346       1.4383      0.00001
    347       1.4559      0.00000
    348       4.8236      0.00000
    349       4.8952      0.00000
    350       4.9284      0.00000
    351       4.9572      0.00000
```

This single point took 9 min of wall time on 16 CPU cores. Its potentials at the atoms were these, and are compared with those of the old charge's relaxed cell. Its atoms are O 1 to 72, S 73 to 90, Cr 91 to 95 and Ga 96 to 101.

```
       1 -76.8552       2 -77.2904       3 -77.2807       4 -77.2074       5 -77.1100
       6 -77.1141       7 -77.2399       8 -76.7688       9 -76.6518      10 -77.1616
      11 -76.9929      12 -77.1653      13 -77.1865      14 -77.2755      15 -77.2406
      16 -77.3010      17 -77.3124      18 -77.2739      19 -76.8639      20 -77.2864
      21 -77.2070      22 -77.1495      23 -77.2709      24 -75.6060      25 -77.3182
      26 -77.2578      27 -77.2761      28 -77.1727      29 -77.1967      30 -77.1015
      31 -76.6940      32 -77.1781      33 -77.1738      34 -76.8288      35 -77.1123
      36 -77.0385      37 -77.2433      38 -76.9539      39 -77.1996      40 -77.2369
      41 -77.2618      42 -77.2828      43 -77.2289      44 -76.8319      45 -76.8462
      46 -75.6089      47 -75.5640      48 -77.2369      49 -77.2484      50 -76.8713
      51 -76.8289      52 -77.1179      53 -77.0785      54 -77.2246      55 -77.0141
      56 -76.9781      57 -77.1864      58 -77.0757      59 -77.1234      60 -76.9101
      61 -76.9294      62 -77.1974      63 -76.9272      64 -75.9771      65 -76.0328
      66 -75.9305      67 -77.2664      68 -77.1583      69 -77.2503      70 -77.2744
      71 -77.2080      72 -77.2406      73 -96.9564      74 -96.1677      75 -97.0986
      76 -97.1029      77 -97.0785      78 -96.4107      79 -96.1953      80 -97.0529
      81 -96.1409      82 -97.0635      83 -97.1133      84 -97.1126      85 -97.0733
      86 -97.0595      87 -96.9746      88 -96.4067      89 -96.3569      90 -97.0906
      91-159.8948      92-160.2565      93-160.3470      94-159.9029      95-160.0715
      96 -72.4636      97 -72.6279      98 -72.4333      99 -72.6257     100 -72.4282
     101 -72.3065
```

Here p = 0.000, and C = −0.228 V with a scatter of 0.167 V, so the correction is 0.000 − 0.6713 × (0.000)² + 0.6713 × (−1.000)² − (−1.000)(−0.228) − (−1)(0.000) = +0.443 eV. Charge −1 then relaxes by (−852.3532 + (0.443)) − (−852.5498 + (0.545)) = 0.10 eV. At these atoms the hole is spread widely enough to count as a band's, so the defect's own relaxation energy may be larger than this.

The level is the difference of the two formation energies, 14.38 − (13.78) = 0.60 eV above the valence band. A carrier spread out at the other charge's atoms, so the marked energies may be only bounds, with no band shape.

| The carrier comes from or goes to the | Zero-phonon line (eV) | Absorption (eV) | Emission (eV) | Width at 300 K (eV) |
|---|---|---|---|---|
| conduction band | 4.25 − 0.60 = 3.66 | 3.66 + 0.33 = 3.99 ± 0.13 or more | 3.66 − 0.10 = 3.56 ± 0.17 or less |  |
| valence band | 0.60 | 0.60 + 0.10 = 0.69 ± 0.17 or more | 0.60 − 0.33 = 0.26 ± 0.13 or less |  |

## Limits

Only two points fix each parabola, so a large change of structure is described roughly. No transition's strength was calculated, nor the rate at which it would pass without light, so these are where bands would lie and not how bright they would be. An absorption above the gap would be hidden by the crystal's own. The error bars leave out the cell's size and the functional. The Cr vacancy (−2/−3) and Cr vacancy (−1/−2) are left out, as one of the two states has partly filled orbitals.
